# A pull to the peak of the stress for S267: BaEuZnBr6

Its self-consistent runs, the preliminary ones and those for corrections included. Energies and band edges depend on the cutoff and k-points, and different programs and functionals share no zero. A gap that is reported also takes in k-points off these meshes
| Program | Functional | Cutoff (eV) | Cell | Å³/atom | k-points | Energy (eV) | Band edges on its mesh (eV) | Pressure (GPa) | Largest force (eV/Å) |
| --- | --- | --- | --- | --- | --- | --- | --- | --- | --- |
| Our DFT code | r2scan+rvv10 (spin) | 500 | Ba2Eu2Zn2Br12 | 32.794 | 10 | −69661.83986 | 6.1262 7.2660 | −0.035 | 0.0204 |
| Our DFT code | r2scan+rvv10 (spin) | 500 | Ba2Eu2Zn2Br12 | 32.750 | 10 | −69661.84006 | 6.1344 7.2849 | 0.001 | 0.0085 |
| Our DFT code | r2scan+rvv10 (spin) | 500 | Ba2Eu2Zn2Br12 | 32.750 | 38 | −69661.84056 | 6.1350 7.2848 | 0.001 | 0.0084 |
| Our DFT code | r2scan+rvv10 (spin) | 500 | Ba2Eu2Zn2Br12 | 32.893 | 18 | −69661.83605 | 6.0907 7.2169 | −0.093 | 0.0010 |
| Our DFT code | r2scan+rvv10 (spin) | 500 | Ba2Eu2Zn2Br12 | 33.223 | 18 | −69661.82743 | 5.9700 7.1014 | −0.345 | 0.0017 |
| Our DFT code | r2scan+rvv10 (spin) | 500 | Ba2Eu2Zn2Br12 | 33.223 | 18 | −69661.82921 | 5.9790 7.1150 | −0.312 | 0.0009 |
| Our DFT code | r2scan+rvv10 (spin) | 500 | Ba2Eu2Zn2Br12 | 32.891 | 18 | −69661.83158 | 6.0955 7.2168 | −0.096 | 0.0009 |
| Our DFT code | r2scan+rvv10 (spin) | 500 | Ba2Eu2Zn2Br12 | 32.891 | 18 | −69661.83137 | 6.0937 7.2177 | −0.103 | 0.0008 |
| Our DFT code | r2scan+rvv10 (spin) | 500 | Ba2Eu2Zn2Br12 | 32.891 | 18 | −69661.83263 | 6.0897 7.2140 | −0.069 | 0.0015 |
| Our DFT code | r2scan+rvv10 (spin) | 500 | Ba2Eu2Zn2Br12 | 32.878 | 18 | −69661.83628 | 6.0954 7.2214 | −0.078 | 0.0023 |
| Our DFT code | r2scan+rvv10 (spin) | 500 | Ba2Eu2Zn2Br12 | 33.241 | 18 | −69661.77184 | 5.9793 7.0337 | −0.317 | 0.0012 |
| Our DFT code | r2scan+rvv10 (spin) | 500 | Ba2Eu2Zn2Br12 | 33.244 | 18 | −69661.77198 | 5.9796 7.0345 | −0.318 | 0.0005 |
| Our DFT code | r2scan+rvv10 (spin) | 500 | Ba2Eu2Zn2Br12 | 33.682 | 18 | −69661.56799 | 5.8393 6.8008 | −0.589 | 0.0015 |
| Our DFT code | r2scan+rvv10 (spin) | 500 | Ba2Eu2Zn2Br12 | 33.682 | 37 | −69661.56806 | 5.8392 6.8008 | −0.589 | 0.0015 |
| Our DFT code | r2scan+rvv10 (spin) | 500 | Ba2Eu2Zn2Br12 | 33.752 | 37 | −69661.56896 | 5.8186 6.7845 | −0.630 | 0.0017 |
| Our DFT code | r2scan+rvv10 (spin) | 500 | Ba2Eu2Zn2Br12 | 34.209 | 37 | −69661.25162 | 5.6763 6.5683 | −0.798 | 0.0015 |
| Our DFT code | r2scan+rvv10 (spin) | 500 | Ba2Eu2Zn2Br12 | 34.311 | 37 | −69661.25371 | 5.6478 6.5474 | −0.845 | 0.0017 |
| Our DFT code | r2scan+rvv10 (spin) | 500 | Ba2Eu2Zn2Br12 | 34.823 | 37 | −69660.89848 | 5.5144 6.3690 | −0.702 | 0.0007 |
| Our DFT code | r2scan+rvv10 (spin) | 500 | Ba2Eu2Zn2Br12 | 35.040 | 37 | −69660.91425 | 5.4524 6.3376 | −0.783 | 0.0015 |
| Our DFT code | r2scan+rvv10 (spin) | 500 | Ba2Eu2Zn2Br12 | 35.061 | 37 | −69660.95273 | 5.4114 6.4028 | −0.839 | 0.0009 |
| Our DFT code | r2scan+rvv10 (spin) | 500 | Ba2Eu2Zn2Br12 | 35.026 | 37 | −69661.00573 | 5.4314 6.4524 | −0.742 | 0.0007 |
| Our DFT code | r2scan+rvv10 (spin) | 500 | Ba2Eu2Zn2Br12 | 34.728 | 18 | −69661.02891 | 5.5272 6.5624 | −0.562 | 0.0018 |
| Our DFT code | r2scan+rvv10 (spin) | 500 | Ba2Eu2Zn2Br12 | 34.642 | 18 | −69661.03010 | 5.5526 6.5877 | −0.540 | 0.0017 |
| Our DFT code | r2scan+rvv10 (spin) | 500 | Ba2Eu2Zn2Br12 | 34.596 | 18 | −69661.02993 | 5.5665 6.6009 | −0.531 | 0.0011 |
| Our DFT code | r2scan+rvv10 (spin) | 500 | Ba2Eu2Zn2Br12 | 34.037 | 37 | −69661.42244 | 5.7294 6.6589 | −0.769 | 0.0012 |
| Our DFT code | r2scan+rvv10 (spin) | 500 | Ba2Eu2Zn2Br12 | 34.573 | 37 | −69661.07404 | 5.5765 6.4540 | −0.821 | 0.0014 |
| Our DFT code | r2scan+rvv10 (spin) | 500 | Ba2Eu2Zn2Br12 | 34.671 | 37 | −69661.07747 | 5.5520 6.4406 | −0.848 | 0.0010 |
| Our DFT code | r2scan+rvv10 (spin) | 500 | Ba2Eu2Zn2Br12 | 34.683 | 37 | −69661.07832 | 5.5505 6.4446 | −0.841 | 0.0026 |
| Our DFT code | r2scan+rvv10 (spin) | 500 | Ba2Eu2Zn2Br12 | 34.175 | 37 | −69661.34026 | 5.6870 6.6009 | −0.818 | 0.0023 |
